# A search for the voltage window for F1-1: KRb4Mg9Au4H27

Its self-consistent runs, the preliminary ones and those for corrections included. Energies and band edges depend on the cutoff and k-points, and different programs and functionals share no zero
| Program | Functional | Cutoff (eV) | Cell | Å³/atom | k-points | Energy (eV) | Pressure (GPa) | Largest force (eV/Å) |
| --- | --- | --- | --- | --- | --- | --- | --- | --- |
| VASP | r2scan+rvv10 (spin) | 500 | H2 | 11.780 | 30 | −6.81535 |  | 0.0908 |
| VASP | r2scan+rvv10 | 600 | H2 | 12.342 | 18 | −6.82594 | −0.005 | 0.0026 |
| VASP | r2scan+rvv10 | 600 | H2 | 92.853 | 18 | −6.81724 | 0.263 | 0.1970 |
| VASP | r2scan+rvv10 | 600 | H2 | 9.977 | 6 | −6.82717 | 0.030 | 0.0176 |
| VASP | r2scan+rvv10 | 600 | H2 | 13.197 | 22 | −6.82567 | −0.000 | 0.0004 |
| VASP | r2scan+rvv10 | 600 | H2 | 12.290 | 18 | −6.82590 | 0.002 | 0.0013 |
| VASP | r2scan+rvv10 | 600 | H2 | 12.290 | 75 | −6.82583 | −0.182 | 0.0012 |
| VASP | r2scan+rvv10 (spin) | 500 | Mg1Au1 | 17.612 | 14 | −54.60433 |  | 0.0000 |
| VASP | r2scan+rvv10 (spin) | 600 | Mg1Au1 | 17.209 | 28 | −54.67488 | 0.118 | 0.0000 |
| VASP | r2scan+rvv10 (spin) | 500 | Mg1Au1 | 17.209 | 55 | −54.64810 |  | 0.0000 |
| VASP | r2scan+rvv10 | 500 | Mg1Au1 | 17.209 | 55 | −54.64810 |  | 0.0000 |
| VASP | r2scan+rvv10 | 600 | Mg1Au1 | 17.209 | 140 | −54.65302 | −0.029 | 0.0000 |
| VASP | r2scan+rvv10 (spin) | 500 | K1Mg1H3 | 12.686 | 10 | −24.31596 |  | 0.0000 |
| VASP | r2scan+rvv10 | 600 | K1Mg1H3 | 12.540 | 8 | −24.32806 | −0.004 | 0.0000 |
| VASP | r2scan+rvv10 | 600 | K1Mg1H3 | 12.540 | 28 | −24.33015 | −0.107 | 0.0000 |
| VASP | r2scan+rvv10 (spin) | 500 | Rb6Mg6H18 | 14.279 | 6 | −191.49130 |  | 0.0812 |
| VASP | r2scan+rvv10 | 600 | Rb6Mg6H18 | 14.048 | 6 | −191.57489 | −0.003 | 0.0031 |
| VASP | r2scan+rvv10 | 600 | Rb6Mg6H18 | 14.048 | 10 | −191.57690 | −0.068 | 0.0026 |
| VASP | r2scan+rvv10 (spin) | 500 | Au2H6Rb2 | 15.483 | 6 | −153.40250 |  | 0.0421 |
| VASP | r2scan+rvv10 | 600 | Au2H6Rb2 | 15.534 | 6 | −153.42998 | −0.019 | 0.0044 |
| VASP | r2scan+rvv10 | 600 | Au2H6Rb2 | 15.534 | 18 | −153.42790 | −0.059 | 0.0030 |
| VASP | r2scan+rvv10 (spin) | 500 | Mg2H4 | 9.995 | 15 | −23.35599 |  | 0.0082 |
| VASP | r2scan+rvv10 | 600 | Mg2H4 | 9.930 | 12 | −23.37812 | 0.003 | 0.0008 |
| VASP | r2scan+rvv10 | 600 | Mg2H4 | 9.930 | 45 | −23.37317 | −0.098 | 0.0004 |
| VASP | r2scan+rvv10 (spin) | 500 | Rb2Au2H4 | 18.648 | 9 | −146.55011 |  | 0.0004 |
| VASP | r2scan+rvv10 | 600 | Rb2Au2H4 | 18.612 | 6 | −146.59850 | −0.007 | 0.0003 |
| VASP | r2scan+rvv10 | 600 | Rb2Au2H4 | 18.612 | 18 | −146.59866 | −0.046 | 0.0008 |
